# The study of self-trapping for S1: TiBe2Se3O10

Its other runs
| Program | Run | Functional | Cutoff or basis | Atoms | k-mesh | Energy (eV) | Levels round the gap (eV) |
| --- | --- | --- | --- | --- | --- | --- | --- |
| VASP | supercell | pbesol | 300 eV | 80 | one point | −533.02666 | 1.017 1.069 4.555 4.626 |
| VASP | supercell | r2scan+rvv10 | 420 eV | 80 | one point | −751.04518 | 0.446 0.526 4.333 4.394 |
| VASP | neutral supercell distorted for a carrier | pbesol | 300 eV | 80 | one point | −531.94631 | 1.327 2.532 4.457 4.521 |
| VASP | neutral supercell distorted for a carrier | pbesol | 300 eV | 80 | one point | −531.94676 | 1.920 2.473 4.445 4.510 |
| VASP | neutral supercell distorted for a carrier | pbesol | 300 eV | 80 | one point | −531.89165 | 1.407 2.589 4.457 4.519 |
| VASP | neutral supercell distorted for a carrier | pbesol | 300 eV | 80 | one point | −532.03113 | 1.854 2.387 4.453 4.511 |
| VASP | neutral supercell distorted for a carrier | pbesol | 300 eV | 80 | one point | −532.09985 | 1.466 2.252 4.447 4.518 |
| VASP | neutral supercell distorted for a carrier | pbesol | 300 eV | 80 | one point | −532.35897 | 1.147 2.054 4.462 4.528 |
| VASP | neutral supercell distorted for a carrier | r2scan+rvv10 | 420 eV | 80 | one point | −749.87006 | 0.819 1.984 4.215 4.272 |
| VASP | neutral supercell distorted for a carrier | r2scan+rvv10 | 420 eV | 80 | one point | −749.99079 | 1.375 1.871 4.211 4.264 |
| VASP | supercell | pbesol | 300 eV | 80 | one point | −533.02529 | 1.019 1.071 4.556 4.626 |
| VASP | supercell | pbesol | 300 eV | 80 | one point | −533.02470 | 1.018 1.070 4.555 4.626 |
| VASP | neutral supercell distorted for a carrier | r2scan+rvv10 | 420 eV | 80 | one point | −750.29976 | 0.511 1.669 4.230 4.285 |
| VASP | neutral supercell distorted for a carrier | r2scan+rvv10 | 420 eV | 80 | one point | −749.97483 | 0.825 1.843 4.200 4.250 |
| VASP | supercell | pbesol | 300 eV | 80 | one point | −533.02456 | 1.020 1.070 4.553 4.626 |
| VASP | supercell | pbesol | 300 eV | 80 | one point | −533.02501 | 1.019 1.070 4.552 4.624 |
| VASP | neutral supercell distorted for a carrier | pbesol | 300 eV | 80 | one point | −532.68554 | 1.400 1.472 4.477 4.558 |
| VASP | neutral supercell distorted for a carrier | pbesol | 300 eV | 80 | one point | −532.62047 | 1.297 1.609 4.468 4.542 |
| VASP | neutral supercell distorted for a carrier | r2scan+rvv10 | 420 eV | 80 | one point | −750.70708 | 0.796 0.983 4.241 4.311 |
